# A shear to the peak of the stress for F1-1: Na2Li3In2Cu3Ag2Sn4S2O12

Its self-consistent runs, the preliminary ones and those for corrections included. Energies and band edges depend on the cutoff and k-points, and different programs and functionals share no zero. A gap that is reported also takes in k-points off these meshes
| Program | Functional | Cutoff (eV) | Cell | Å³/atom | k-points | Energy (eV) | Band edges on its mesh (eV) | Pressure (GPa) | Largest force (eV/Å) |
| --- | --- | --- | --- | --- | --- | --- | --- | --- | --- |
| Our DFT code | r2scan+rvv10 | 500 | Na2Li3Ag2Cu3In2Sn4O12S2 | 14.077 | 26 | −82693.80006 | 9.1704 9.8615 | 0.001 | 0.0027 |
| Our DFT code | r2scan+rvv10 | 500 | Na2Li3Ag2Cu3In2Sn4O12S2 | 14.077 | 52 | −82693.79966 | 9.1705 9.8615 | 0.001 | 0.0032 |
| Our DFT code | r2scan+rvv10 | 500 | Na2Li3Ag2Cu3In2Sn4O12S2 | 14.077 | 50 | −82693.80015 | 9.1703 9.9007 | 0.001 | 0.0027 |
| Our DFT code | r2scan+rvv10 | 500 | Na2Li3Ag2Cu3In2Sn4O12S2 | 14.077 | 43 | −82693.79519 | 9.1850 9.9299 | −0.022 | 0.0018 |
| Our DFT code | r2scan+rvv10 | 500 | Na2Li3Ag2Cu3In2Sn4O12S2 | 14.218 | 43 | −82693.77247 | 9.0215 9.7789 | −0.884 | 0.0012 |
| Our DFT code | r2scan+rvv10 | 500 | Na2Li3Ag2Cu3In2Sn4O12S2 | 14.218 | 43 | −82693.77540 | 9.0634 9.7741 | −0.878 | 0.0018 |
| Our DFT code | r2scan+rvv10 | 500 | Na2Li3Ag2Cu3In2Sn4O12S2 | 14.218 | 43 | −82693.77918 | 9.0382 9.7584 | −0.633 | 0.0010 |
| Our DFT code | r2scan+rvv10 | 500 | Na2Li3Ag2Cu3In2Sn4O12S2 | 14.077 | 43 | −82693.78962 | 9.1895 9.9279 | −0.043 | 0.0011 |
| Our DFT code | r2scan+rvv10 | 500 | Na2Li3Ag2Cu3In2Sn4O12S2 | 14.077 | 43 | −82693.79138 | 9.1843 9.9356 | −0.040 | 0.0016 |
| Our DFT code | r2scan+rvv10 | 500 | Na2Li3Ag2Cu3In2Sn4O12S2 | 14.073 | 43 | −82693.79530 | 9.1926 9.9343 | 0.000 | 0.0004 |
| Our DFT code | r2scan+rvv10 | 500 | Na2Li3Ag2Cu3In2Sn4O12S2 | 14.059 | 43 | −82693.72611 | 9.2637 9.9370 | 0.008 | 0.0010 |
| Our DFT code | r2scan+rvv10 | 500 | Na2Li3Ag2Cu3In2Sn4O12S2 | 14.062 | 43 | −82693.72614 | 9.2607 9.9327 | 0.002 | 0.0008 |
| Our DFT code | r2scan+rvv10 | 500 | Na2Li3Ag2Cu3In2Sn4O12S2 | 14.047 | 43 | −82693.52680 | 9.3501 9.9036 | −0.009 | 0.0013 |
| Our DFT code | r2scan+rvv10 | 500 | Na2Li3Ag2Cu3In2Sn4O12S2 | 14.048 | 43 | −82693.52787 | 9.3487 9.9050 | 0.005 | 0.0021 |
| Our DFT code | r2scan+rvv10 | 500 | Na2Li3Ag2Cu3In2Sn4O12S2 | 14.034 | 43 | −82693.47142 | 9.3258 9.8657 | 0.197 | 0.0018 |
| Our DFT code | r2scan+rvv10 | 500 | Na2Li3Ag2Cu3In2Sn4O12S2 | 14.081 | 43 | −82693.50163 | 9.2359 9.7963 | −0.011 | 0.0017 |
| Our DFT code | r2scan+rvv10 | 500 | Na2Li3Ag2Cu3In2Sn4O12S2 | 14.080 | 43 | −82693.50205 | 9.2317 9.7933 | −0.009 | 0.0013 |
| Our DFT code | r2scan+rvv10 | 500 | Na2Li3Ag2Cu3In2Sn4O12S2 | 14.055 | 43 | −82693.63926 | 9.3060 9.9233 | 0.013 | 0.0015 |
| Our DFT code | r2scan+rvv10 | 500 | Na2Li3Ag2Cu3In2Sn4O12S2 | 14.057 | 43 | −82693.63926 | 9.3041 9.9206 | −0.002 | 0.0008 |
| Our DFT code | r2scan+rvv10 | 500 | Na2Li3Ag2Cu3In2Sn4O12S2 | 14.041 | 43 | −82693.39582 | 9.3817 9.8801 | −0.017 | 0.0011 |
| Our DFT code | r2scan+rvv10 | 500 | Na2Li3Ag2Cu3In2Sn4O12S2 | 14.038 | 43 | −82693.39615 | 9.3836 9.8839 | 0.001 | 0.0010 |
| Our DFT code | r2scan+rvv10 | 500 | Na2Li3Ag2Cu3In2Sn4O12S2 | 14.043 | 43 | −82693.46445 | 9.3674 9.8953 | 0.004 | 0.0010 |
| Our DFT code | r2scan+rvv10 | 500 | Na2Li3Ag2Cu3In2Sn4O12S2 | 14.032 | 43 | −82693.32360 | 9.3943 9.8708 | 0.004 | 0.0011 |
| Our DFT code | r2scan+rvv10 | 500 | Na2Li3Ag2Cu3In2Sn4O12S2 | 14.033 | 43 | −82693.32380 | 9.3922 9.8690 | −0.002 | 0.0025 |
